# Thermal expansion and heat capacity: AlCrGaAgBr8O, polymorph S87

The nominal charges in AlCrGaAgBr8O are Al +3, Cr +3, Ga +3, Ag +1, Br -1 and O -2.

Thermal expansion and heat capacity of polymorph S87, from harmonic phonons in the learned potential
| At 300 K | Value | Error bar | The bar covers |
| --- | --- | --- | --- |
| Volume expansion, first order (10⁻⁶/K) | 95.0 | ±9.7 | supercell, mesh and strain; the two theories |
| Grüneisen parameter, αBV/Cv | 0.76 | ±0.08 | supercell, mesh and strain; the two theories |
| Cp (J/(K mol of atoms)) | 23.31 | ±0.11 | supercell, mesh and strain; the expansion's bar |
| Vibrational entropy (J/(K mol of atoms)) | 40.79 | ±0.01 | supercell, mesh and strain |
| Static bulk modulus (GPa) | 10.1 | ±0.1 | supercell, mesh and strain |
| Cp (J/(g K)) | 0.332 | ±0.002 | supercell, mesh and strain; the expansion's bar |
| Debye temperature of the hot limit, from the mean square frequency (K) | 452 | not calculated | nothing |

Linear expansion of S87 at 300 K, to first order (10⁻⁶/K)
| Run | Along a | Along b | Along c | Least principal value | Middle | Greatest |
| --- | --- | --- | --- | --- | --- | --- |
| Main | 26.2 | 35.2 | 44.5 | 5.0 | 30.4 | 59.5 |
| Repeated with other settings | 26.7 | 35.1 | 43.9 | 5.8 | 29.6 | 59.5 |

Against temperature
| T (K) | Volume expansion, first order (10⁻⁶/K) | Volume expansion, quasi-harmonic over volume (10⁻⁶/K) | Cp, first order (J/(g K)) | Bulk modulus, quasi-harmonic over volume (GPa) |
| --- | --- | --- | --- | --- |
| 100 | 86.5 | 89.0 | 0.237 | 9.5 |
| 200 | 93.1 | none | 0.305 | none |
| 300 | 95.0 | none | 0.332 | none |
| 400 | 95.8 | none | 0.347 | none |

Sources of the error bar on the first-order volume expansion of S87, added in quadrature
| Source | Arithmetic | Change (10⁻⁶/K) |
| --- | --- | --- |
| supercell, mesh and strain | 94.86 − 94.97 | −0.11 |
| the two theories | (95.89 − 91.02) × 300/150 | 9.74 |

Limits and warnings
No bar covers anharmonicity beyond the quasi-harmonic level or the functional's error.
The potential has no spins, so magnetic order, its heat capacity and its coupling to the lattice are left out.
In S87 52% of the rms force at 600 K isn't harmonic, so its values at that temperature and above are rough.
For Ag in S87 59% of the rms force isn't harmonic at 300 K, so that element's motion is rough from there.
No separate long-range electric term is added to the phonons, so the splitting of longitudinal from transverse optical modes is missing at Γ and rough near it.
Values above room temperature assume that the phase survives.

Wall time and hardware
The relaxation and the phonons at rest, under strain and at each volume, with their tests, in the learned potential, for S87 (26 atoms in the cell): 35 s on one H100 and 20 CPU cores, both shared with up to five other calculations.
